# Isotope shifts of the vibrations: Mn2Si3S9O, polymorph F2

The nominal charges in Mn2Si3S9O are Mn +4, Si +4, S -2 and O -2.

Settings, polymorph F2 of Mn2Si3S9O
Our DFT code, 500 eV, 0 K, no spin–orbit coupling; structure and forces: r²SCAN+rVV10 with a Hubbard U of 3.3 eV on Mn
U of 3.3 eV on Mn: the same as in the magnetic calculations, where it is calculated by linear response
state that was run: F2-1
collinear spins, 0.0 μB in the cell: opposed moments (2 Mn up, 2 Mn down), reached from a parallel start; the lowest order of the magnetic calculations needs a larger cell
not calculated: anharmonicity, mixtures of isotopes

Largest harmonic isotope shift of an unmixed mode for each substitution, polymorph F2 of Mn2Si3S9O
isotope  cm⁻¹    symmetry  element's share  shift (cm⁻¹)
¹⁸O      1110.0  A         81%              -51.02
³⁰Si     659.3   A         92%              -19.24
³⁴S      491.3   A         91%              -13.08
